# The filling of voids for F3-1: Zn5SbSe4SCl3

Its self-consistent runs, the preliminary ones and those for corrections included. Energies and band edges depend on the cutoff and k-points, and different programs and functionals share no zero
| Program | Functional | Cutoff (eV) | Cell | Å³/atom | k-points | Energy (eV) | Pressure (GPa) | Largest force (eV/Å) |
| --- | --- | --- | --- | --- | --- | --- | --- | --- |
| VASP | r2scan+rvv10 (spin) | 500 | Zn5Sb1Se4S1Cl3 | 24.535 | 8 | −162.11745 |  | 0.0262 |
| VASP | r2scan+rvv10 | 600 | Zn5Sb1Se4S1Cl3 | 24.532 | 6 | −162.08631 | 0.015 | 0.0103 |
| VASP | r2scan+rvv10 (spin) | 500 | Zn5Sb1Se4S1Cl3H1 | 23.722 | 10 | −164.49132 |  | 1.1681 |
| VASP | r2scan+rvv10 (spin) | 600 | Zn5Sb1Se4S1Cl3H1 | 23.444 | 13 | −164.58702 | 0.032 | 0.0246 |
| VASP | r2scan+rvv10 (spin) | 600 | Zn5Sb1Se4S1Cl3H1 | 23.402 | 16 | −164.61910 | 0.009 | 0.0054 |
| VASP | r2scan+rvv10 (spin) | 600 | Zn5Sb1Se4S1Cl3H1 | 23.428 | 16 | −164.61908 | 0.003 | 0.0054 |
| VASP | r2scan+rvv10 (spin) | 500 | Zn5Sb1Se4S1Cl3H2 | 22.837 | 10 | −166.37105 |  | 2.8026 |
| VASP | r2scan+rvv10 | 600 | Zn5Sb1Se4S1Cl3H2 | 22.237 | 10 | −166.82799 | −0.016 | 0.0965 |
| VASP | r2scan+rvv10 | 600 | Zn5Sb1Se4S1Cl3H2 | 22.139 | 10 | −166.83246 | 0.042 | 0.0163 |
| VASP | r2scan+rvv10 | 600 | Zn5Sb1Se4S1Cl3H2 | 22.202 | 14 | −166.82242 | −0.001 | 0.0216 |
| VASP | r2scan+rvv10 (spin) | 500 | Zn5Sb1Se4S1Cl3H1 | 23.402 | 10 | −164.62623 |  | 0.0245 |
| VASP | r2scan+rvv10 | 600 | Zn5Sb1Se4S1Cl3H1 | 23.395 | 30 | −164.61393 | 0.007 | 0.0045 |
| VASP | r2scan+rvv10 (spin) | 500 | Zn5Sb1Se4S1Cl3H1 | 23.395 | 42 | −164.57831 |  | 0.0232 |
| VASP | r2scan+rvv10 | 500 | Zn5Sb1Se4S1Cl3H1 | 23.395 | 42 | −164.57216 |  | 0.0307 |
| VASP | r2scan+rvv10 | 600 | Zn5Sb1Se4S1Cl3H1 | 23.451 | 82 | −164.60514 | −0.052 | 0.0061 |
| VASP | r2scan+rvv10 (spin) | 500 | H2 | 11.780 | 30 | −6.81535 |  | 0.0908 |
| VASP | r2scan+rvv10 | 600 | H2 | 12.342 | 18 | −6.82594 | −0.005 | 0.0026 |
| VASP | r2scan+rvv10 | 600 | H2 | 92.855 | 18 | −6.81724 | 0.263 | 0.1969 |
| VASP | r2scan+rvv10 | 600 | H2 | 10.116 | 6 | −6.82778 | 0.016 | 0.0236 |
| VASP | r2scan+rvv10 | 600 | H2 | 66.112 | 22 | −6.81752 | 0.245 | 0.1416 |
| VASP | r2scan+rvv10 | 600 | H2 | 500.901 | 6 | −6.81491 | 0.050 | 0.3325 |
| VASP | r2scan+rvv10 (spin) | 500 | Zn2Cl4 | 25.103 | 9 | −48.35465 |  | 0.0383 |
| VASP | r2scan+rvv10 | 600 | Zn2Cl4 | 23.543 | 6 | −48.38713 | 0.011 | 0.0022 |
| VASP | r2scan+rvv10 | 600 | Zn2Cl4 | 23.543 | 24 | −48.38867 | 0.083 | 0.0031 |
| VASP | r2scan+rvv10 (spin) | 500 | Zn1S1 | 19.557 | 10 | −18.26099 |  | 0.0000 |
| VASP | r2scan+rvv10 | 600 | Zn1S1 | 19.424 | 8 | −18.22791 | 0.002 | 0.0000 |
| VASP | r2scan+rvv10 | 600 | Zn1S1 | 19.424 | 29 | −18.27162 | −0.168 | 0.0000 |
| VASP | r2scan+rvv10 (spin) | 500 | Sb8Se12 | 29.116 | 8 | −378.35969 |  | 0.1003 |
| VASP | r2scan+rvv10 | 600 | Sb8Se12 | 28.109 | 4 | −378.30953 | −0.009 | 0.0081 |
| VASP | r2scan+rvv10 | 600 | Sb8Se12 | 28.109 | 15 | −378.35303 | −0.016 | 0.0718 |
| VASP | r2scan+rvv10 (spin) | 500 | Zn1Se1 | 22.706 | 10 | −24.29481 |  | 0.0000 |
| VASP | r2scan+rvv10 | 600 | Zn1Se1 | 22.578 | 8 | −24.25036 | −0.082 | 0.0000 |
| VASP | r2scan+rvv10 | 600 | Zn1Se1 | 22.578 | 22 | −24.31067 | −0.238 | 0.0000 |
| VASP | r2scan+rvv10 | 600 | Zn5Sb1Se4S1Cl3H1 | 23.451 | 82 | −164.61968 | −0.001 | 0.0187 |
